# A search for the first reaction for F2-1: SrMnAg2I8

Its self-consistent runs, the preliminary ones and those for corrections included. Energies and band edges depend on the cutoff and k-points, and different programs and functionals share no zero
| Program | Functional | Cutoff (eV) | Cell | Å³/atom | k-points | Energy (eV) | Pressure (GPa) | Largest force (eV/Å) |
| --- | --- | --- | --- | --- | --- | --- | --- | --- |
| VASP | r2scan+rvv10 (spin) | 500 | Ag4I4 | 34.133 | 8 | −174.39023 |  | 0.0677 |
| VASP | r2scan+rvv10 | 600 | Ag4I4 | 32.154 | 4 | −174.52111 | 0.019 | 0.0137 |
| VASP | r2scan+rvv10 | 600 | Ag4I4 | 32.154 | 16 | −174.55672 | −0.106 | 0.0187 |
| VASP | r2scan+rvv10 (spin) | 500 | Mn1I2 | 36.923 | 12 | −67.12734 |  | 0.0437 |
| VASP | r2scan+rvv10 (spin) | 600 | Mn1I2 | 33.829 | 7 | −67.17642 | −0.027 | 0.0048 |
| VASP | r2scan+rvv10 (spin) | 600 | Mn1I2 | 33.783 | 7 | −67.17637 | −0.005 | 0.0010 |
| VASP | r2scan+rvv10 (spin) | 500 | Mn2I4 | 33.783 | 13 | −134.33515 |  | 0.0160 |
| VASP | r2scan+rvv10 (spin) | 500 | Mn1I2 | 33.783 | 14 | −67.16608 |  | 0.0039 |
| VASP | r2scan+rvv10 (spin) | 500 | Mn1I2 | 33.783 | 12 | −67.16227 |  | 0.0032 |
| VASP | r2scan+rvv10 (spin) | 500 | Mn2I4 | 33.783 | 7 | −134.33690 |  | 0.0056 |
| VASP | r2scan+rvv10 (spin) | 500 | Mn2I4 | 33.783 | 16 | −134.33542 |  | 0.0162 |
| VASP | r2scan+rvv10 (spin) | 600 | Mn1I2 | 33.783 | 31 | −67.17980 | −0.011 | 0.0030 |
| VASP | r2scan+rvv10 (spin) | 500 | Sr4I8 | 43.413 | 6 | −296.23889 |  | 0.0494 |
| VASP | r2scan+rvv10 | 600 | Sr4I8 | 42.576 | 5 | −296.23438 | −0.005 | 0.0043 |
| VASP | r2scan+rvv10 | 600 | Sr4I8 | 42.576 | 15 | −296.26948 | −0.051 | 0.0083 |
| VASP | r2scan+rvv10 (spin) | 500 | Au2Ag2I8 | 33.120 | 6 | −332.74737 |  | 0.1971 |
| VASP | r2scan+rvv10 | 600 | Au2Ag2I8 | 33.364 | 6 | −332.82669 | 0.015 | 0.0103 |
| VASP | r2scan+rvv10 | 600 | Au2Ag2I8 | 33.364 | 26 | −332.74586 | 0.070 | 0.0742 |
| VASP | r2scan+rvv10 (spin) | 500 | Au2Ag2I8 | 33.364 | 14 | −332.69211 |  | 0.0684 |
| VASP | r2scan+rvv10 | 500 | Au2Ag2I8 | 33.364 | 14 | −332.69211 |  | 0.0690 |
| VASP | r2scan+rvv10 (spin) | 500 | Au2Ag2I8 | 33.364 | 14 | −332.69211 |  | 0.0688 |
| VASP | r2scan+rvv10 (spin) | 500 | Au2Ag2I8 | 33.364 | 14 | −332.69211 |  | 0.0687 |
| VASP | r2scan+rvv10 | 600 | Au2Ag2I8 | 33.364 | 42 | −332.74706 | 0.069 | 0.0721 |
| VASP | r2scan+rvv10 (spin) | 500 | Ag2I4 | 38.207 | 13 | −135.80937 |  | 0.0800 |
| VASP | r2scan+rvv10 | 600 | Ag2I4 | 34.764 | 10 | −135.93161 | −0.004 | 0.0144 |
| VASP | r2scan+rvv10 | 600 | Ag2I4 | 34.999 | 10 | −135.89574 | −0.051 | 0.0079 |
| VASP | r2scan+rvv10 | 600 | Ag2I4 | 34.999 | 55 | −135.90634 | −0.094 | 0.0370 |
| VASP | r2scan+rvv10 (spin) | 500 | Mn1I2 | 36.247 | 8 | −67.14317 |  | 0.0378 |
| VASP | r2scan+rvv10 (spin) | 600 | Mn1I2 | 34.317 | 8 | −67.14435 | −0.008 | 0.0014 |
| VASP | r2scan+rvv10 (spin) | 500 | Mn2I4 | 34.317 | 13 | −134.32696 |  | 0.0137 |
| VASP | r2scan+rvv10 (spin) | 500 | Mn1I2 | 34.317 | 10 | −67.16322 |  | 0.0173 |
| VASP | r2scan+rvv10 (spin) | 500 | Mn1I2 | 34.317 | 8 | −67.16293 |  | 0.0169 |
| VASP | r2scan+rvv10 (spin) | 500 | Mn2I4 | 34.317 | 5 | −134.32331 |  | 0.0186 |
| VASP | r2scan+rvv10 (spin) | 500 | Mn1I2 | 34.317 | 10 | −67.15896 |  | 0.0173 |
| VASP | r2scan+rvv10 (spin) | 500 | Mn2I4 | 34.317 | 21 | −134.33127 |  | 0.0126 |
| VASP | r2scan+rvv10 (spin) | 500 | Mn1I2 | 34.317 | 20 | −67.16371 |  | 0.0177 |
| VASP | r2scan+rvv10 (spin) | 600 | Mn1I2 | 34.317 | 28 | −67.17629 | −0.173 | 0.0170 |
| VASP | r2scan+rvv10 (spin) | 500 | Mn1I2 | 37.077 | 18 | −67.11961 |  | 0.0447 |
| VASP | r2scan+rvv10 (spin) | 600 | Mn1I2 | 33.802 | 13 | −67.16788 | 0.020 | 0.0049 |
| VASP | r2scan+rvv10 (spin) | 600 | Mn1I2 | 34.315 | 14 | −67.14429 | 0.012 | 0.0021 |
| VASP | r2scan+rvv10 (spin) | 500 | Mn2I4 | 34.315 | 10 | −134.32700 |  | 0.0133 |
| VASP | r2scan+rvv10 (spin) | 500 | Mn1I2 | 34.315 | 16 | −67.16216 |  | 0.0179 |
| VASP | r2scan+rvv10 (spin) | 500 | Mn2I4 | 34.315 | 9 | −134.32101 |  | 0.0183 |
| VASP | r2scan+rvv10 (spin) | 500 | Mn1I2 | 34.315 | 18 | −67.15799 |  | 0.0175 |
| VASP | r2scan+rvv10 (spin) | 500 | Mn2I4 | 34.315 | 16 | −134.32892 |  | 0.0125 |
| VASP | r2scan+rvv10 (spin) | 500 | Mn1I2 | 34.315 | 20 | −67.16230 |  | 0.0179 |
| VASP | r2scan+rvv10 (spin) | 600 | Mn2I4 | 34.126 | 7 | −134.29642 | 0.013 | 0.0020 |
| VASP | r2scan+rvv10 (spin) | 600 | Mn1I2 | 34.315 | 60 | −67.17626 | −0.173 | 0.0178 |
| VASP | r2scan+rvv10 (spin) | 600 | Mn2I4 | 34.126 | 32 | −134.35862 | −0.146 | 0.0136 |
| VASP | r2scan+rvv10 (spin) | 500 | Mn1I2 | 37.077 | 40 | −67.12411 |  | 0.0453 |
| VASP | r2scan+rvv10 (spin) | 500 | Mn2I4 | 37.077 | 20 | −134.25033 |  | 0.0392 |
| VASP | r2scan+rvv10 (spin) | 500 | I8Au2Ag2 | 36.073 | 9 | −332.59766 |  | 0.1681 |
| VASP | r2scan+rvv10 | 600 | I8Au2Ag2 | 34.158 | 9 | −332.81145 | −0.014 | 0.0071 |
| VASP | r2scan+rvv10 | 600 | I8Au2Ag2 | 34.158 | 29 | −332.81294 | −0.002 | 0.0086 |
| VASP | r2scan+rvv10 | 600 | I8Au2Ag2 | 34.158 | 20 | −332.81375 | −0.004 | 0.0087 |
| VASP | r2scan+rvv10 (spin) | 500 | Ag1Au1I6 | 43.937 | 10 | −214.73992 |  | 0.1068 |
| VASP | r2scan+rvv10 | 600 | Ag1Au1I6 | 40.810 | 10 | −214.81638 | −0.013 | 0.0148 |
| VASP | r2scan+rvv10 | 600 | Ag1Au1I6 | 41.016 | 10 | −214.80844 | −0.009 | 0.0041 |
| VASP | r2scan+rvv10 | 600 | Ag1Au1I6 | 41.016 | 52 | −214.81682 | −0.044 | 0.0129 |
| VASP | r2scan+rvv10 | 600 | Ag1Au1I6 | 41.016 | 38 | −214.81697 | −0.035 | 0.0129 |
